# The study of a defect in HSE06 for F1-1: Ba12Zr2Ti2Si3Ge3Pb2O36

Its self-consistent runs, the preliminary ones and those for corrections included. Energies and band edges depend on the cutoff and k-points, and different programs and functionals share no zero. A gap that is reported also takes in k-points off these meshes
| Program | Functional | Cutoff (eV) | Cell | Å³/atom | k-points | Energy (eV) | Band edges on its mesh (eV) | Pressure (GPa) | Largest force (eV/Å) |
| --- | --- | --- | --- | --- | --- | --- | --- | --- | --- |
| Our DFT code | r2scan+rvv10 | 500 | Ba12Pb2Zr2Ti2Ge3Si3O36 | 14.393 | 10 | −144137.14890 | 8.4198 11.1123 | −0.409 | 0.1764 |
| Our DFT code | r2scan+rvv10 | 500 | Ba12Pb2Zr2Ti2Ge3Si3O36 | 14.357 | 10 | −144137.15559 | 8.4543 11.1755 | 0.004 | 0.0087 |
| Our DFT code | r2scan+rvv10 | 500 | Ba12Pb2Zr2Ti2Ge3Si3O36 | 14.357 | 36 | −144137.15579 | 8.4524 11.1755 | 0.004 | 0.0087 |
| Our DFT code | r2scan (the frozen core as stored) | 500 | Ba12Pb2Zr2Ti2Ge3Si3O36 | 14.357 | 10 | −144187.82469 | 8.4731 11.1963 | 1.307 | 0.0931 |
| Our DFT code | r2scan (the frozen core as stored) | 500 | Ba12Pb2Zr2Ti2Ge3Si3O36 | 14.357 | 36 | −144187.82488 | 8.4713 11.1963 | 1.307 | 0.0931 |
| Our DFT code | r2scan (the frozen core as stored) | 500 | Ba12Pb2Zr2Ti2Ge3Si3O36 | 14.357 | 36 | −144187.82488 | 8.4713 11.1963 |  |  |
| Our DFT code | hse06 (the frozen core as stored) | 500 | Ba12Pb2Zr2Ti2Ge3Si3O36 | 14.357 | 6 | −143928.86960 | 7.6979 11.4636 |  |  |
| Our DFT code | r2scan (the frozen core as stored) | 500 | Ba12Pb2Zr2Ti2Ge3Si3O36 | 14.357 | 14 | −144187.82491 | 8.4731 11.1963 | 1.307 | 0.0931 |
| VASP | r2scan | 420 | Ba12Pb2Zr2Ti2Ge3Si3O36 | 14.357 | 14 | −955.64510 |  | 1.170 | 0.6057 |
| VASP | r2scan+rvv10 | 420 | Ba12Pb2Zr2Ti2Ge3Si3O36 | 14.357 | 14 | −945.35070 |  | 0.044 | 0.6610 |
| Our DFT code | r2scan | 500 | Ba12Pb2Zr2Ti2Ge3Si3O36 | 14.357 | 10 | −144187.83225 | 8.4737 11.1981 | 1.351 | 0.0600 |
| Our DFT code | r2scan | 500 | Ba12Pb2Zr2Ti2Ge3Si3O36 | 14.357 | 36 | −144187.83243 | 8.4719 11.1981 | 1.351 | 0.0599 |
| Our DFT code | r2scan | 500 | Ba12Pb2Zr2Ti2Ge3Si3O36 | 14.357 | 10 | −144187.83225 | 8.4737 11.1981 |  |  |
| Our DFT code | r2scan | 500 | Ba12Pb2Zr2Ti2Ge3Si3O36 | 14.357 | 14 | −144187.83247 | 8.4737 11.1981 |  |  |

Its other runs
| Program | Run | Functional | Cutoff or basis | Atoms | k-mesh | Charge | Energy (eV) | Levels round the gap (eV) |
| --- | --- | --- | --- | --- | --- | --- | --- | --- |
| VASP | supercell | pbesol | 300 eV | 60 | one point |  | −447.17342 | 2.764 2.813 5.085 5.151 |
| VASP | supercell | pbesol | 300 eV | 60 | one point | -1 | −443.98469 | 2.757 2.780 5.102 6.789 |
| VASP | supercell | pbesol | 300 eV | 60 | one point | -1 | −443.99908 | 2.744 2.782 5.115 6.798 |
| VASP | supercell | pbesol | 300 eV | 60 | one point | +1 | −449.39312 | 2.589 2.616 2.629 5.101 |
| VASP | supercell | pbesol | 300 eV | 60 | one point | +1 | −449.39388 | 2.588 2.616 2.628 5.090 |
| VASP | supercell | pbesol | 300 eV | 60 | one point | +1 | −447.89524 | 2.769 2.796 4.644 5.157 |
| VASP | supercell | pbesol | 300 eV | 60 | one point | -1 | −443.99761 | 2.749 2.784 5.112 6.792 |
| VASP | supercell | pbesol | 300 eV | 60 | one point |  | −446.76197 | 2.624 2.644 5.099 6.768; 2.686 2.718 2.744 5.107 |
| VASP | supercell | pbesol | 300 eV | 60 | one point |  | −446.76497 | 2.647 2.672 5.101 6.757; 2.693 2.722 2.788 5.111 |
| VASP | supercell | pbesol | 300 eV | 60 | one point |  | −446.76346 | 2.627 2.648 5.107 6.768; 2.688 2.721 2.749 5.115 |
| VASP | supercell | r2scan+rvv10 | 420 eV | 60 | one point |  | −945.54310 | 2.507 2.557 5.390 5.498 |
| VASP | supercell | r2scan+rvv10 | 420 eV | 60 | one point | -1 | −910.20643 | 2.488 2.520 5.439 7.010 |
| VASP | supercell | r2scan+rvv10 | 420 eV | 60 | one point | +1 | −913.53498 | 2.488 2.527 5.165 5.519 |
| VASP | supercell distorted for a carrier | pbesol | 300 eV | 60 | one point | -1 | −443.30046 | 3.344 3.758 5.114 6.695 |
| VASP | supercell distorted for a carrier | pbesol | 300 eV | 60 | one point | -1 | −442.99179 | 3.395 4.163 5.101 6.675 |
| VASP | supercell distorted for a carrier | pbesol | 300 eV | 60 | one point | -1 | −442.98498 | 3.311 4.247 5.160 6.698 |
| VASP | supercell distorted for a carrier | pbesol | 300 eV | 60 | one point | -1 | −443.03854 | 3.306 4.195 5.132 6.687 |
| VASP | supercell distorted for a carrier | r2scan+rvv10 | 420 eV | 60 | one point | -1 | −909.17182 | 3.137 4.035 5.378 6.910 |
| VASP | supercell distorted for a carrier | r2scan+rvv10 | 420 eV | 60 | one point | -1 | −909.19664 | 3.177 3.894 5.415 6.879 |
| VASP | supercell | pbesol | 300 eV | 60 | one point | -1 | −443.99975 | 2.746 2.781 5.126 6.784 |
| VASP | supercell | pbesol | 300 eV | 60 | one point | -1 | −443.99801 | 2.752 2.789 5.118 6.776 |
| VASP | supercell | pbesol | 300 eV | 60 | one point |  | −447.16981 | 2.765 2.814 5.092 5.155 |
| VASP | supercell | hse06 | 420 eV | 60 | one point | -1 | −515.07957 | 1.709 1.741 5.737 7.483 |
| VASP | supercell | hse06 | 420 eV | 60 | one point |  | −517.91808 | 1.731 1.780 5.689 5.810 |
| VASP | supercell | hse06 | 420 eV | 60 | one point |  | −517.63773 | 1.668 1.755 5.697 7.107; 1.683 1.759 3.849 5.704 |
